# A search under pressure: Ba12Mg7Be2As6Cl24

DFT here is VASP in r²SCAN+rVV10.

MgBe2As2 at 5 GPa, as DFT relaxed it:
P-3m1; a 3.713, b 3.713, c 6.263, α 90.0, β 90.0, γ 120.0
Mg 1b 0.000 0.000 0.500
Be 2d 0.333 0.667 0.875
As 2d 0.667 0.333 0.761
Mg has 6 As at 2.70 Å; Be has 4 As at 2.26–2.28 Å.

VASP's OSZICAR for MgBe2As2 at 5 GPa, and the stress from its OUTCAR, to which the script adds a correction for the finite basis (the Pulay stress):
       N       E                     dE             d eps       ncg     rms          rms(c)
DAV:   1    -0.435117519224E+02   -0.43512E+02   -0.12276E+00  2352   0.809E+00    0.892E-01
DAV:   2    -0.434966851384E+02    0.15067E-01   -0.31405E-02  2352   0.183E+00    0.458E-01
DAV:   3    -0.434937864461E+02    0.28987E-02   -0.19745E-02  2400   0.110E+00    0.113E-01
DAV:   4    -0.434937192932E+02    0.67153E-04   -0.83710E-04  2336   0.356E-01    0.733E-02
DAV:   5    -0.434937458467E+02   -0.26553E-04   -0.22236E-04  2400   0.200E-01    0.178E-02
DAV:   6    -0.434937444788E+02    0.13678E-05   -0.74815E-06  2160   0.179E-02
   1 F= -.43493744E+02 E0= -.43493744E+02  d E =-.803886E-24
  in kB      49.47344    49.47344    52.13963    -0.00000    -0.00000     0.00000
  external pressure =       50.36 kB  Pullay stress =        0.00 kB

Mg3As2 at 5 GPa, as DFT relaxed it:
P-3m1; a 4.157, b 4.157, c 6.500, α 90.0, β 90.0, γ 120.0
Mg 2d 0.333 0.667 0.858
Mg 1b 0.000 0.000 0.500
As 2d 0.333 0.667 0.271
Mg has 4 or 6 As at 2.54–2.82 Å.

VASP's OSZICAR for Mg3As2 at 5 GPa, and the stress from its OUTCAR, to which the script adds a correction for the finite basis (the Pulay stress):
       N       E                     dE             d eps       ncg     rms          rms(c)
DAV:   1    -0.444078356242E+02   -0.44408E+02   -0.11629E+00  2032   0.747E+00    0.815E-01
DAV:   2    -0.443974720205E+02    0.10364E-01   -0.44720E-02  2400   0.178E+00    0.435E-01
DAV:   3    -0.443939314876E+02    0.35405E-02   -0.25521E-02  2320   0.102E+00    0.135E-01
DAV:   4    -0.443936181508E+02    0.31334E-03   -0.14336E-03  2424   0.368E-01    0.954E-02
DAV:   5    -0.443935900564E+02    0.28094E-04   -0.32289E-04  2464   0.248E-01    0.251E-02
DAV:   6    -0.443935852065E+02    0.48498E-05   -0.34432E-05  2600   0.634E-02    0.652E-03
DAV:   7    -0.443935870873E+02   -0.18808E-05   -0.37143E-06  2136   0.252E-02    0.362E-03
DAV:   8    -0.443935883701E+02   -0.12828E-05   -0.49852E-07  1168   0.874E-03
   1 F= -.44393588E+02 E0= -.44393588E+02  d E =-.308542E-37
  in kB      49.23994    49.23994    50.48140    -0.00000     0.00000    -0.00000
  external pressure =       49.65 kB  Pullay stress =        0.00 kB

BaCl2 at 5 GPa, as DFT relaxed it:
Pnma; a 7.413, b 4.576, c 9.183, α 90.0, β 90.0, γ 90.0
Ba 4c 0.245 0.750 0.878
Cl 4c 0.037 0.750 0.179
Cl 4c 0.352 0.250 0.065
Ba has 9 Cl at 2.96–3.34 Å.

VASP's OSZICAR for BaCl2 at 5 GPa, and the stress from its OUTCAR, to which the script adds a correction for the finite basis (the Pulay stress):
       N       E                     dE             d eps       ncg     rms          rms(c)
DAV:   1    -0.190968956116E+03   -0.19097E+03   -0.29807E+00  1880   0.915E+00    0.207E+00
DAV:   2    -0.190978771447E+03   -0.98153E-02   -0.19347E-01  2648   0.280E+00    0.155E+00
DAV:   3    -0.190971709828E+03    0.70616E-02   -0.71962E-02  2440   0.105E+00    0.281E-01
DAV:   4    -0.190971041241E+03    0.66859E-03   -0.10888E-02  2472   0.522E-01    0.192E-01
DAV:   5    -0.190970758469E+03    0.28277E-03   -0.20414E-03  2552   0.176E-01    0.780E-02
DAV:   6    -0.190970797232E+03   -0.38764E-04   -0.35754E-04  2568   0.709E-02    0.591E-02
DAV:   7    -0.190970811703E+03   -0.14470E-04   -0.24813E-05  2008   0.252E-02    0.453E-02
DAV:   8    -0.190970793256E+03    0.18447E-04   -0.37589E-05  2392   0.246E-02    0.156E-02
DAV:   9    -0.190970794190E+03   -0.93430E-06   -0.55042E-06  1280   0.118E-02
   1 F= -.19097079E+03 E0= -.19097079E+03  d E =-.199822E-21
  in kB      49.33530    49.93731    49.84096     0.00000     0.00000     0.00000
  external pressure =       49.70 kB  Pullay stress =        0.00 kB
